# Phonons of F3-1 in DFT: MnVFeCl8

Calculated with VASP (r²SCAN+rVV10) and phonopy.

## The displacements

| Run | Atom | Displacement (Å) | Energy above the undisplaced cell (meV) | Restoring force over displacement (eV/Å²) | Electronic steps |
| --- | --- | --- | --- | --- | --- |
| 1 | Cl 1 | 0.0167 −0.0110 −0.0000 | 0.45 | 2.405 | 42 |
| 2 | Cl 1 | 0.0168 0.0109 −0.0000 | 1.26 | 6.663 | 44 |
| 3 | Cl 1 | −0.0044 −0.0026 0.0193 | 1.84 | 7.951 | 51 |
| 4 | Cl 4 | 0.0167 −0.0110 −0.0000 | 1.68 | 8.287 | 47 |
| 5 | Cl 4 | 0.0168 0.0109 −0.0000 | 0.92 | 4.853 | 46 |
| 6 | Cl 4 | −0.0044 −0.0026 0.0193 | 0.47 | 2.402 | 48 |
| 7 | Cl 10 | 0.0167 −0.0110 −0.0000 | 1.58 | 8.345 | 43 |
| 8 | Cl 10 | 0.0168 0.0109 −0.0000 | 0.79 | 3.981 | 41 |
| 9 | Cl 10 | −0.0044 −0.0026 0.0193 | 1.23 | 5.859 | 45 |
| 10 | Cl 13 | 0.0167 −0.0110 −0.0000 | 0.89 | 5.787 | 47 |
| 11 | Cl 13 | 0.0168 0.0109 −0.0000 | 1.18 | 5.358 | 41 |
| 12 | Cl 13 | −0.0044 −0.0026 0.0193 | 0.54 | 2.573 | 43 |
| 13 | Cl 16 | 0.0167 −0.0110 −0.0000 | 0.54 | 2.335 | 54 |
| 14 | Cl 16 | 0.0168 0.0109 −0.0000 | 1.45 | 7.101 | 44 |
| 15 | Cl 16 | −0.0044 −0.0026 0.0193 | 1.16 | 6.780 | 45 |
| 16 | Cl 25 | 0.0167 −0.0110 −0.0000 | 0.98 | 6.444 | 45 |
| 17 | Cl 25 | 0.0168 0.0109 −0.0000 | 0.82 | 3.772 | 47 |
| 18 | Cl 25 | −0.0044 −0.0026 0.0193 | 1.10 | 6.035 | 47 |
| 19 | Cl 31 | 0.0167 −0.0110 −0.0000 | 1.18 | 5.136 | 45 |
| 20 | Cl 31 | 0.0168 0.0109 −0.0000 | 0.92 | 4.804 | 47 |
| 21 | Cl 31 | −0.0044 −0.0026 0.0193 | 1.36 | 5.629 | 44 |
| 22 | Cl 34 | 0.0167 −0.0110 −0.0000 | 1.06 | 5.465 | 41 |
| 23 | Cl 34 | 0.0168 0.0109 −0.0000 | 1.39 | 5.158 | 42 |
| 24 | Cl 34 | −0.0044 −0.0026 0.0193 | 0.71 | 4.133 | 49 |
| 25 | V 49 | 0.0167 −0.0110 −0.0000 | 2.61 | 12.859 | 45 |
| 26 | V 49 | 0.0168 0.0109 −0.0000 | 2.31 | 11.570 | 40 |
| 27 | V 49 | −0.0044 −0.0026 0.0193 | 2.81 | 11.565 | 43 |
| 28 | Mn 55 | 0.0167 −0.0110 −0.0000 | 1.33 | 6.327 | 43 |
| 29 | Mn 55 | 0.0168 0.0109 −0.0000 | 1.28 | 6.846 | 44 |
| 30 | Mn 55 | −0.0044 −0.0026 0.0193 | 1.15 | 5.664 | 44 |
| 31 | Fe 61 | 0.0167 −0.0110 −0.0000 | 1.40 | 7.587 | 43 |
| 32 | Fe 61 | 0.0168 0.0109 −0.0000 | 1.78 | 8.193 | 41 |
| 33 | Fe 61 | −0.0044 −0.0026 0.0193 | 2.33 | 9.001 | 46 |
| 34 | Cl 1 | −0.0167 0.0110 0.0000 | 0.61 | 2.442 | 41 |
| 35 | Cl 1 | −0.0168 −0.0109 0.0000 | 1.45 | 6.541 | 50 |
| 36 | Cl 1 | 0.0044 0.0026 −0.0193 | 1.52 | 8.463 | 44 |
| 37 | Cl 4 | −0.0167 0.0110 0.0000 | 1.59 | 7.768 | 50 |
| 38 | Cl 4 | −0.0168 −0.0109 0.0000 | 1.14 | 5.084 | 46 |
| 39 | Cl 4 | 0.0044 0.0026 −0.0193 | 0.51 | 2.071 | 48 |
| 40 | Cl 10 | −0.0167 0.0110 0.0000 | 1.71 | 7.724 | 44 |
| 41 | Cl 10 | −0.0168 −0.0109 0.0000 | 0.92 | 4.062 | 45 |
| 42 | Cl 10 | 0.0044 0.0026 −0.0193 | 1.16 | 5.699 | 45 |
| 43 | Cl 13 | −0.0167 0.0110 0.0000 | 1.58 | 6.220 | 45 |
| 44 | Cl 13 | −0.0168 −0.0109 0.0000 | 0.98 | 5.100 | 46 |
| 45 | Cl 13 | 0.0044 0.0026 −0.0193 | 0.58 | 2.599 | 45 |
| 46 | Cl 16 | −0.0167 0.0110 0.0000 | 0.47 | 2.383 | 46 |
| 47 | Cl 16 | −0.0168 −0.0109 0.0000 | 1.40 | 6.769 | 43 |
| 48 | Cl 16 | 0.0044 0.0026 −0.0193 | 1.71 | 7.266 | 49 |
| 49 | Cl 25 | −0.0167 0.0110 0.0000 | 1.75 | 6.905 | 51 |
| 50 | Cl 25 | −0.0168 −0.0109 0.0000 | 0.76 | 3.706 | 49 |
| 51 | Cl 25 | 0.0044 0.0026 −0.0193 | 1.46 | 6.451 | 48 |
| 52 | Cl 31 | −0.0167 0.0110 0.0000 | 1.01 | 5.407 | 44 |
| 53 | Cl 31 | −0.0168 −0.0109 0.0000 | 1.04 | 4.656 | 48 |
| 54 | Cl 31 | 0.0044 0.0026 −0.0193 | 1.03 | 5.996 | 47 |
| 55 | Cl 34 | −0.0167 0.0110 0.0000 | 1.13 | 5.170 | 45 |
| 56 | Cl 34 | −0.0168 −0.0109 0.0000 | 0.81 | 5.503 | 45 |
| 57 | Cl 34 | 0.0044 0.0026 −0.0193 | 0.97 | 3.977 | 51 |
| 58 | V 49 | −0.0167 0.0110 0.0000 | 2.62 | 12.909 | 42 |
| 59 | V 49 | −0.0168 −0.0109 0.0000 | 2.40 | 11.515 | 48 |
| 60 | V 49 | 0.0044 0.0026 −0.0193 | 1.90 | 11.636 | 41 |
| 61 | Mn 55 | −0.0167 0.0110 0.0000 | 1.17 | 5.635 | 45 |
| 62 | Mn 55 | −0.0168 −0.0109 0.0000 | 1.45 | 6.219 | 44 |
| 63 | Mn 55 | 0.0044 0.0026 −0.0193 | 1.32 | 6.162 | 40 |
| 64 | Fe 61 | −0.0167 0.0110 0.0000 | 1.70 | 7.657 | 40 |
| 66 | Fe 61 | 0.0044 0.0026 −0.0193 | 1.37 | 8.918 | 44 |

## The run that the report quotes

```
DAV:  35    -0.654920992074E+03   -0.20174E-04   -0.16932E-04 19080   0.646E-02    0.280E-02
DAV:  36    -0.654921016444E+03   -0.24370E-04   -0.11152E-04 21000   0.506E-02    0.260E-02
DAV:  37    -0.654921026357E+03   -0.99131E-05   -0.11980E-04 17384   0.621E-02    0.196E-02
DAV:  38    -0.654921052128E+03   -0.25771E-04   -0.59827E-05 17512   0.370E-02    0.181E-02
DAV:  39    -0.654921059697E+03   -0.75694E-05   -0.31915E-05 14824   0.310E-02    0.146E-02
DAV:  40    -0.654921062334E+03   -0.26366E-05   -0.33783E-05 14896   0.315E-02    0.100E-02
DAV:  41    -0.654921063751E+03   -0.14177E-05   -0.18899E-05 15416   0.246E-02
   1 F= -.65492106E+03 E0= -.65492106E+03  d E =-.883596E-09  mag=    72.0001
```

```
  FREE ENERGIE OF THE ION-ELECTRON SYSTEM (eV)
  ---------------------------------------------------
  free  energy   TOTEN  =      -654.92106375 eV

  energy  without entropy=     -654.92106375  energy(sigma->0) =     -654.92106375
 POSITION                                       TOTAL-FORCE (eV/Angst)
 -----------------------------------------------------------------------------------
      0.65572      0.05273      4.64097         0.006759      0.005140     -0.003529
      6.82129      0.03670      4.64065         0.004715      0.002511     -0.002446
     12.98687      0.02068      4.64033         0.007044      0.004801     -0.001803
      8.84511     -3.96595      2.10380         0.005980      0.003745      0.004557
      5.81926      2.07919      2.10379         0.002874      0.006550      0.003720
     11.98483      2.06316      2.10346         0.005294      0.006640      0.005279
      9.59940     -3.91398     11.38559        -0.017598     -0.001806     -0.010778
      6.57355      2.13115     11.38558        -0.002997     -0.006120     -0.004755
      3.43383     -3.89796     11.38592        -0.009101     -0.007375     -0.006517
     -0.39007     -1.32182     10.54756         0.005578     -0.000530     -0.002025
      5.77550     -1.33785     10.54724         0.008329      0.000696     -0.012251
     11.94108     -1.35387     10.54692         0.007967      0.000333     -0.005082
      3.53009      0.58848      6.41843         0.003383     -0.016009     -0.001036
      9.69567      0.57245      6.41811         0.006074     -0.017439     -0.000564
      6.55595     -5.45666      6.41845         0.010865     -0.012250      0.002180
      6.79674     -4.46746      9.62784        -0.003729     -0.010805     -0.017599
      3.77089      1.57768      9.62783        -0.001077      0.000705      0.008124
      9.93647      1.56165      9.62750        -0.000595      0.000710      0.007999
     11.64777     -3.41247      3.86155        -0.000714     -0.001237     -0.006536
      8.62192      2.63266      3.86154         0.001164     -0.000555     -0.008395
      5.48219     -3.39645      3.86188         0.001339     -0.000522     -0.006933
      9.64316     -0.49695      2.94214        -0.008257      0.001826      0.004340
     15.80873     -0.51297      2.94182        -0.005452      0.000993      0.003134
      3.47758     -0.48092      2.94246        -0.007595      0.000361      0.001584
      9.65636     -5.01960      7.84913         0.005171     -0.011071      0.009068
      6.63051      1.02554      7.84911         0.010639     -0.016038      0.006863
     12.79608      1.00952      7.84879         0.011339     -0.013956      0.005160
      8.78815     -2.86034      5.64027        -0.013814      0.015038     -0.001369
      5.76230      3.18480      5.64025        -0.010403      0.015010     -0.005129
      2.62257     -2.84431      5.64059        -0.008632      0.014551     -0.005826
      6.73211     -3.40647     12.97593         0.012606      0.029381     -0.054762
     12.89769     -3.42250     12.97561         0.001633      0.004288     -0.010175
      0.56653     -3.39045     12.97625         0.001186      0.005604     -0.009972
      2.52655     -0.75038     12.15575        -0.010377     -0.013963     -0.000301
      8.69213     -0.76641     12.15543        -0.004842     -0.020255     -0.020687
      5.55240     -6.79552     12.15577        -0.009861     -0.014129      0.000210
      8.59736     -1.87150      8.84873         0.042380      0.046545     -0.079907
     14.76294     -1.88752      8.84841        -0.005202     -0.003137      0.001640
      2.43179     -1.85547      8.84905        -0.006440     -0.004052      0.003090
      5.72299     -2.40725      7.07127         0.000449      0.017912      0.004801
     11.88857     -2.42327      7.07095        -0.007855      0.016390     -0.000028
      8.86271      3.62186      7.07093        -0.004820      0.016185      0.000270
      2.52097      1.58770      0.51377        -0.001660     -0.006003      0.013321
      8.68655      1.57168      0.51345        -0.002708      0.000223      0.013215
     14.85212      1.55565      0.51313         0.000272     -0.003399      0.012130
      6.72653     -1.06839      1.33395         0.006729      0.014925      0.001840
     12.89211     -1.08441      1.33363         0.012563      0.014140      0.002101
      9.86626      4.96072      1.33361         0.009933      0.014167      0.000228
      7.72299     -2.61942     10.85184        -0.039523     -0.015604      0.207027
     13.88415     -2.63801     10.87086        -0.000002      0.002991     -0.015376
      1.55300     -2.60596     10.87150         0.004065      0.000453     -0.016133
      1.53451      0.80321      2.61852        -0.002393     -0.000422      0.016027
      7.70008      0.78719      2.61820         0.002141     -0.003954      0.015237
     13.86566      0.77116      2.61788        -0.002819     -0.003185      0.014742
      4.64178      0.27589      0.94879         0.004000      0.006415      0.002908
     10.80736      0.25986      0.94847        -0.002736     -0.006471     -0.015827
     16.97294      0.24384      0.94815         0.002937      0.008302      0.003200
      4.61130     -2.09466     12.54091         0.016234     -0.019733      0.003452
     10.77688     -2.11068     12.54059        -0.013606     -0.004929     -0.003072
     -1.55428     -2.07863     12.54123        -0.002745     -0.006902     -0.002834
     10.76875     -4.14550      5.91834         0.007769     -0.016393     -0.035112
      7.74290      1.89963      5.91832         0.001425     -0.012524     -0.031864
      4.60318     -4.12948      5.91866        -0.005722     -0.017227     -0.034066
      7.67576     -3.73443      7.57106        -0.016894     -0.020968     -0.006002
      4.64991      2.31071      7.57104        -0.000108      0.014683      0.030476
     10.81548      2.29468      7.57072        -0.000558      0.016747      0.030769
 -----------------------------------------------------------------------------------
    total drift:                               -0.000674     -0.001000      0.001967
```

## Frequencies at the wave vectors that the supercell holds, in THz

(−0.333, −0.333, 0.000): 1.46 1.59 1.65 1.77 1.92 2.05 2.41 2.52 2.52 2.58 2.73 2.77 2.78 3.06 3.13 3.28 3.50 3.54 3.57 3.67 3.75 3.98 4.15 4.24 4.32 4.52 4.63 4.80 4.92 4.99 5.07 5.13 5.37 5.55 5.62 5.73 5.95 6.24 6.35 6.48 6.62 6.69 6.84 6.89 6.99 7.10 7.16 7.30 7.50 7.56 7.72 7.97 8.04 8.24 8.38 8.45 8.52 8.60 9.06 9.18 9.69 9.74 9.92 10.14 10.34 10.40
